# A pull to the peak of the stress for F1-1: Ti6Sn2PbBr36

Its self-consistent runs, the preliminary ones and those for corrections included. Energies and band edges depend on the cutoff and k-points, and different programs and functionals share no zero. A gap that is reported also takes in k-points off these meshes
| Program | Functional | Cutoff (eV) | Cell | Å³/atom | k-points | Energy (eV) | Band edges on its mesh (eV) | Pressure (GPa) | Largest force (eV/Å) |
| --- | --- | --- | --- | --- | --- | --- | --- | --- | --- |
| Our DFT code | r2scan+rvv10 | 500 | Pb1Ti6Sn2Br36 | 34.352 | 5 | −139556.12419 | 0.9771 2.9370 | 0.000 | 0.0006 |
| Our DFT code | r2scan+rvv10 | 500 | Pb1Ti6Sn2Br36 | 34.352 | 11 | −139556.12438 | 0.9874 2.9372 | −0.000 | 0.0006 |
| Our DFT code | r2scan+rvv10 | 500 | Pb1Ti6Sn2Br36 | 34.502 | 6 | −139556.11861 | 0.9180 2.8949 | −0.041 | 0.0012 |
| Our DFT code | r2scan+rvv10 | 500 | Pb1Ti6Sn2Br36 | 34.884 | 6 | −139556.11097 | 0.8152 2.7931 | −0.126 | 0.0003 |
| Our DFT code | r2scan+rvv10 | 500 | Pb1Ti6Sn2Br36 | 34.807 | 6 | −139556.11295 | 0.8292 2.8185 | −0.104 | 0.0004 |
| Our DFT code | r2scan+rvv10 | 500 | Pb1Ti6Sn2Br36 | 34.930 | 6 | −139556.03562 | 0.8264 2.7768 | −0.126 | 0.0004 |
| Our DFT code | r2scan+rvv10 | 500 | Pb1Ti6Sn2Br36 | 35.057 | 6 | −139556.03636 | 0.7895 2.7454 | −0.152 | 0.0011 |
| Our DFT code | r2scan+rvv10 | 500 | Pb1Ti6Sn2Br36 | 35.760 | 6 | −139555.79740 | 0.6523 2.5662 | −0.213 | 0.0013 |
| Our DFT code | r2scan+rvv10 | 500 | Pb1Ti6Sn2Br36 | 36.016 | 6 | −139555.79981 | 0.5812 2.5054 | −0.259 | 0.0014 |
| Our DFT code | r2scan+rvv10 | 500 | Pb1Ti6Sn2Br36 | 36.948 | 6 | −139555.46968 | 0.3955 2.2919 | −0.273 | 0.0014 |
| Our DFT code | r2scan+rvv10 | 500 | Pb1Ti6Sn2Br36 | 37.213 | 6 | −139555.47228 | 0.3260 2.2339 | −0.312 | 0.0003 |
| Our DFT code | r2scan+rvv10 | 500 | Pb1Ti6Sn2Br36 | 38.400 | 6 | −139555.11171 | 0.0902 1.9906 | −0.293 | 0.0008 |
| Our DFT code | r2scan+rvv10 | 500 | Pb1Ti6Sn2Br36 | 38.596 | 6 | −139555.11301 | 0.0424 1.9508 | −0.317 | 0.0001 |
| Our DFT code | r2scan+rvv10 | 500 | Pb1Ti6Sn2Br36 | 39.983 | 6 | −139554.76625 | −0.2218 1.6927 | −0.281 | 0.0013 |
| Our DFT code | r2scan+rvv10 | 500 | Pb1Ti6Sn2Br36 | 40.094 | 6 | −139554.76664 | −0.2469 1.6729 | −0.291 | 0.0016 |
| Our DFT code | r2scan+rvv10 | 500 | Pb1Ti6Sn2Br36 | 39.344 | 6 | −139554.93624 | −0.1047 1.8082 | −0.308 | 0.0016 |
| Our DFT code | r2scan+rvv10 | 500 | Pb1Ti6Sn2Br36 | 38.970 | 6 | −139555.02385 | −0.0318 1.8787 | −0.314 | 0.0006 |
